# Ordering by a cluster expansion and Monte Carlo: Er3Bi8Sb

DFT here is VASP in r²SCAN+rVV10.

## The cells

The lattice of Er3Bi8Sb (F1), in its primitive cell (Å, degrees and fractional coordinates), with the shared sites' fillings Sb 0.111, Bi 0.889
C2/m; a 4.259, b 10.312, c 16.738, α 97.4, β 97.3, γ 90.0
Er 0.068 0.569 0.137
Sb/Bi 0.717 0.046 0.434
Sb/Bi 0.159 0.503 0.317
Sb/Bi 0.071 0.920 0.143
Er 0.185 0.824 0.370
Sb/Bi 0.984 0.745 0.968
Sb/Bi 0.601 0.343 0.202
Er 0.705 0.344 0.411
Sb/Bi 0.614 0.757 0.229
Sb/Bi 0.727 0.659 0.454
Sb/Bi 0.156 0.132 0.312
Sb/Bi 0.016 0.255 0.032
Er 0.815 0.176 0.630
Sb/Bi 0.500 0.000 1.000
Sb/Bi 0.929 0.080 0.857
Er 0.295 0.656 0.589
Er 0.932 0.431 0.863
Sb/Bi 0.273 0.341 0.546
Sb/Bi 0.844 0.868 0.688
Sb/Bi 0.386 0.243 0.771
Sb/Bi 0.399 0.657 0.798
Sb/Bi 0.500 0.500 1.000
Sb/Bi 0.841 0.497 0.683
Sb/Bi 0.283 0.954 0.566

The last line of VASP's OSZICAR on the fine mesh, in eV for the primitive cell
F1-1, 24 atoms: 1 F= -.11902728E+04 E0= -.11902585E+04  d E =-.285531E-01
F1-9, 48 atoms: 1 F= -.23803894E+04 E0= -.23803644E+04  d E =-.498248E-01
O3, 24 atoms: 1 F= -.11901668E+04 E0= -.11901521E+04  d E =-.294202E-01
O4, 24 atoms: 1 F= -.11901615E+04 E0= -.11901480E+04  d E =-.271301E-01
O5, 24 atoms: 1 F= -.11901490E+04 E0= -.11901345E+04  d E =-.289933E-01
O6, 24 atoms: 1 F= -.11901031E+04 E0= -.11900897E+04  d E =-.268197E-01
F1-134, 48 atoms: 1 F= -.23801492E+04 E0= -.23801235E+04  d E =-.513049E-01
O8, 24 atoms: 1 F= -.11900701E+04 E0= -.11900528E+04  d E =-.345438E-01
O9, 24 atoms: 1 F= -.11900578E+04 E0= -.11900412E+04  d E =-.330397E-01
F1-400, 48 atoms: 1 F= -.23800738E+04 E0= -.23800501E+04  d E =-.472826E-01
O11, 24 atoms: 1 F= -.11900225E+04 E0= -.11900071E+04  d E =-.308255E-01
O12, 24 atoms: 1 F= -.11899950E+04 E0= -.11899793E+04  d E =-.313524E-01
O13, 24 atoms: 1 F= -.11898524E+04 E0= -.11898414E+04  d E =-.220672E-01
O14, 24 atoms: 1 F= -.11897905E+04 E0= -.11897776E+04  d E =-.257289E-01
O15, 24 atoms: 1 F= -.11897518E+04 E0= -.11897411E+04  d E =-.213727E-01
O16, 24 atoms: 1 F= -.11897275E+04 E0= -.11897097E+04  d E =-.357852E-01
O17, 24 atoms: 1 F= -.11895800E+04 E0= -.11895622E+04  d E =-.354731E-01

Orderings in DFT, in meV per atom from the lowest. Those without an earlier name are named O with their rank
| Ordering | Atoms | Space group | Volume (Å³/atom) | Gap in r²SCAN+rVV10 (eV) | DFT | Predicted with it left out |
| --- | --- | --- | --- | --- | --- | --- |
| F1-1 | 24 | Cm | 30.76 | 0.000 | 0.00 | −0.05 |
| F1-9 | 48 | P1 | 30.61 | 0.000 | 3.18 | 3.07 |
| O3 | 24 | Cm | 30.70 | 0.000 | 4.43 | 4.86 |
| O4 | 24 | Cm | 30.72 | 0.000 | 4.60 | 5.04 |
| O5 | 24 | Cm | 30.70 | 0.000 | 5.16 | 4.78 |
| O6 | 24 | Cm | 30.72 | 0.000 | 7.03 | 7.55 |
| F1-134 | 48 | P1 | 30.58 | 0.000 | 8.20 | 8.14 |
| O8 | 24 | Cm | 30.58 | 0.000 | 8.57 | 8.06 |
| O9 | 24 | Cm | 30.68 | 0.000 | 9.05 | 8.50 |
| F1-400 | 48 | P1 | 30.60 | 0.000 | 9.73 | 10.04 |
| O11 | 24 | Cm | 30.60 | 0.000 | 10.47 | 11.50 |
| O12 | 24 | Cm | 30.69 | 0.000 | 11.63 | 12.52 |
| O13 | 24 | Cm | 30.78 | 0.000 | 17.38 | 17.25 |
| O14 | 24 | Cm | 30.74 | 0.000 | 20.04 | 20.02 |
| O15 | 24 | Cm | 30.80 | 0.000 | 21.56 | 22.08 |
| O16 | 24 | Cm | 30.77 | 0.000 | 22.87 | 21.75 |
| O17 | 24 | Cm | 30.72 | 0.000 | 29.01 | 29.28 |

## The lowest new orderings as DFT relaxed them

O3: a 4.239, b 10.390, c 16.998, α 97.2, β 97.2, γ 90.0
Er 0.931 0.432 0.862
Bi 0.288 0.956 0.577
Bi 0.842 0.499 0.685
Bi 0.932 0.086 0.863
Er 0.821 0.181 0.642
Bi 0.016 0.255 0.033
Bi 0.398 0.657 0.797
Er 0.295 0.657 0.589
Sb 0.390 0.241 0.780
Bi 0.277 0.341 0.555
Bi 0.846 0.868 0.692
Bi 0.990 0.742 0.980
Er 0.191 0.815 0.382
Bi 0.506 0.018 0.012
Bi 0.075 0.912 0.149
Er 0.710 0.342 0.419
Er 0.073 0.563 0.146
Sb 0.729 0.652 0.458
Bi 0.162 0.124 0.323
Bi 0.618 0.756 0.237
Bi 0.607 0.342 0.215
Bi 0.502 0.509 0.004
Bi 0.162 0.499 0.325
Bi 0.721 0.045 0.441
Energy 4.43 meV per atom.

O4: a 4.249, b 10.364, c 17.011, α 97.2, β 97.2, γ 90.0
Er 0.933 0.437 0.866
Bi 0.285 0.958 0.571
Bi 0.844 0.504 0.689
Bi 0.931 0.088 0.862
Er 0.815 0.186 0.629
Bi 0.016 0.256 0.033
Bi 0.399 0.660 0.799
Er 0.297 0.660 0.595
Bi 0.388 0.246 0.775
Sb 0.278 0.351 0.556
Bi 0.844 0.878 0.688
Bi 0.991 0.744 0.981
Er 0.190 0.825 0.380
Bi 0.498 0.974 0.996
Bi 0.075 0.912 0.151
Er 0.713 0.342 0.425
Er 0.075 0.558 0.150
Bi 0.730 0.659 0.459
Bi 0.163 0.129 0.326
Bi 0.618 0.756 0.236
Bi 0.610 0.339 0.219
Bi 0.504 0.484 0.008
Bi 0.165 0.500 0.329
Sb 0.719 0.047 0.439
Energy 4.60 meV per atom.

O5: a 4.236, b 10.396, c 16.995, α 97.2, β 97.2, γ 90.0
Er 0.931 0.429 0.863
Bi 0.288 0.956 0.575
Bi 0.843 0.500 0.686
Bi 0.931 0.086 0.861
Er 0.818 0.185 0.637
Bi 0.016 0.252 0.033
Bi 0.399 0.655 0.797
Er 0.297 0.656 0.594
Sb 0.389 0.240 0.777
Sb 0.278 0.346 0.556
Bi 0.846 0.871 0.691
Bi 0.990 0.740 0.980
Er 0.189 0.820 0.378
Bi 0.505 0.014 0.009
Bi 0.074 0.912 0.148
Er 0.712 0.342 0.424
Er 0.074 0.560 0.147
Bi 0.729 0.657 0.459
Bi 0.161 0.128 0.322
Bi 0.617 0.755 0.235
Bi 0.608 0.340 0.216
Bi 0.502 0.506 0.005
Bi 0.163 0.499 0.327
Bi 0.720 0.045 0.440
Energy 5.16 meV per atom.

O6: a 4.248, b 10.383, c 16.981, α 97.2, β 97.2, γ 90.0
Er 0.075 0.559 0.149
Bi 0.720 0.047 0.440
Bi 0.165 0.502 0.330
Bi 0.076 0.914 0.152
Er 0.190 0.822 0.379
Bi 0.991 0.744 0.981
Bi 0.610 0.342 0.219
Er 0.713 0.345 0.425
Bi 0.618 0.756 0.236
Bi 0.731 0.660 0.462
Bi 0.162 0.133 0.323
Bi 0.017 0.259 0.034
Er 0.817 0.192 0.633
Bi 0.499 0.973 0.997
Bi 0.932 0.088 0.864
Er 0.299 0.657 0.598
Er 0.932 0.437 0.863
Sb 0.278 0.352 0.557
Bi 0.846 0.878 0.692
Bi 0.388 0.246 0.777
Bi 0.398 0.654 0.796
Bi 0.504 0.485 0.007
Sb 0.844 0.504 0.689
Bi 0.288 0.958 0.575
Energy 7.03 meV per atom.

O8: a 4.246, b 10.363, c 16.952, α 97.2, β 97.2, γ 90.0
Er 0.937 0.438 0.865
Bi 0.287 0.956 0.567
Bi 0.846 0.503 0.684
Bi 0.932 0.087 0.855
Er 0.816 0.186 0.625
Bi 0.018 0.253 0.027
Bi 0.401 0.660 0.794
Er 0.298 0.657 0.588
Bi 0.390 0.247 0.771
Sb 0.278 0.349 0.549
Bi 0.846 0.874 0.685
Bi 0.991 0.743 0.975
Er 0.189 0.818 0.371
Bi 0.503 0.995 0.998
Bi 0.075 0.912 0.144
Er 0.711 0.342 0.417
Er 0.071 0.558 0.137
Bi 0.730 0.656 0.453
Bi 0.160 0.130 0.314
Bi 0.617 0.751 0.228
Bi 0.607 0.338 0.208
Sb 0.504 0.496 0.001
Bi 0.162 0.498 0.319
Bi 0.719 0.044 0.431
Energy 8.57 meV per atom.

O9: a 4.224, b 10.427, c 16.985, α 82.8, β 82.9, γ 90.0
Er 0.068 0.570 0.857
Bi 0.712 0.045 0.569
Bi 0.156 0.501 0.680
Bi 0.067 0.912 0.859
Er 0.179 0.819 0.634
Bi 0.983 0.739 0.027
Bi 0.601 0.345 0.792
Er 0.702 0.340 0.589
Sb 0.609 0.758 0.773
Bi 0.722 0.657 0.549
Bi 0.153 0.128 0.686
Bi 0.010 0.252 0.973
Er 0.813 0.181 0.367
Bi 0.498 0.013 0.996
Bi 0.927 0.088 0.143
Er 0.290 0.658 0.413
Er 0.926 0.431 0.143
Bi 0.270 0.343 0.452
Bi 0.839 0.871 0.316
Sb 0.384 0.242 0.228
Bi 0.391 0.655 0.209
Bi 0.497 0.506 1.000
Bi 0.836 0.498 0.321
Bi 0.280 0.955 0.433
Energy 9.05 meV per atom.

O11: a 4.243, b 10.339, c 17.014, α 82.7, β 82.8, γ 90.0
Er 0.067 0.562 0.859
Sb 0.714 0.045 0.564
Bi 0.155 0.498 0.681
Bi 0.068 0.912 0.856
Er 0.184 0.823 0.624
Bi 0.983 0.747 0.026
Bi 0.600 0.338 0.791
Er 0.702 0.338 0.587
Bi 0.612 0.756 0.769
Bi 0.723 0.653 0.548
Bi 0.156 0.122 0.679
Bi 0.010 0.253 0.975
Er 0.808 0.178 0.377
Bi 0.496 0.999 0.001
Bi 0.925 0.089 0.144
Er 0.290 0.663 0.413
Er 0.926 0.438 0.142
Bi 0.270 0.348 0.453
Bi 0.836 0.879 0.322
Bi 0.381 0.245 0.232
Bi 0.392 0.663 0.209
Bi 0.496 0.499 0.000
Bi 0.837 0.503 0.319
Sb 0.278 0.956 0.436
Energy 10.47 meV per atom.

O12: a 4.233, b 10.410, c 16.986, α 97.3, β 97.2, γ 90.0
Er 0.932 0.438 0.865
Bi 0.287 0.955 0.575
Sb 0.844 0.501 0.689
Bi 0.934 0.088 0.867
Er 0.818 0.185 0.637
Bi 0.018 0.260 0.035
Bi 0.398 0.652 0.796
Er 0.300 0.658 0.599
Bi 0.390 0.244 0.779
Bi 0.278 0.347 0.556
Bi 0.846 0.877 0.693
Bi 0.990 0.744 0.981
Er 0.187 0.818 0.375
Bi 0.501 0.979 0.002
Bi 0.076 0.912 0.152
Er 0.710 0.342 0.420
Er 0.076 0.568 0.152
Bi 0.731 0.657 0.462
Bi 0.161 0.129 0.322
Sb 0.618 0.758 0.236
Bi 0.609 0.344 0.218
Bi 0.504 0.490 0.009
Bi 0.165 0.502 0.330
Bi 0.720 0.045 0.439
Energy 11.63 meV per atom.

O13: a 4.256, b 10.383, c 16.984, α 97.1, β 97.2, γ 90.0
Er 0.074 0.567 0.148
Bi 0.719 0.048 0.439
Bi 0.164 0.503 0.327
Bi 0.076 0.919 0.153
Er 0.191 0.819 0.383
Sb 0.993 0.734 0.987
Bi 0.609 0.347 0.217
Er 0.710 0.347 0.421
Bi 0.619 0.761 0.237
Sb 0.730 0.656 0.459
Bi 0.161 0.132 0.321
Bi 0.018 0.256 0.035
Er 0.818 0.185 0.637
Bi 0.495 0.947 0.991
Bi 0.932 0.091 0.863
Er 0.295 0.661 0.591
Er 0.934 0.451 0.868
Bi 0.278 0.347 0.555
Bi 0.846 0.874 0.692
Bi 0.390 0.253 0.780
Bi 0.399 0.665 0.798
Bi 0.505 0.478 0.010
Bi 0.844 0.506 0.688
Bi 0.288 0.960 0.575
Energy 17.38 meV per atom.

O14: a 4.237, b 10.391, c 17.035, α 97.4, β 97.1, γ 90.0
Er 0.934 0.438 0.867
Bi 0.286 0.957 0.571
Bi 0.845 0.503 0.690
Bi 0.931 0.083 0.862
Er 0.818 0.183 0.636
Bi 0.016 0.255 0.033
Bi 0.400 0.659 0.801
Er 0.300 0.666 0.600
Bi 0.390 0.244 0.779
Bi 0.278 0.348 0.556
Sb 0.842 0.882 0.684
Bi 0.991 0.742 0.982
Er 0.187 0.818 0.373
Bi 0.500 0.973 1.000
Bi 0.076 0.911 0.152
Er 0.711 0.343 0.422
Er 0.076 0.565 0.153
Bi 0.730 0.659 0.461
Bi 0.161 0.132 0.321
Sb 0.618 0.757 0.235
Bi 0.609 0.343 0.219
Bi 0.505 0.484 0.010
Bi 0.165 0.502 0.330
Bi 0.719 0.045 0.437
Energy 20.04 meV per atom.

O15: a 4.241, b 10.409, c 17.023, α 97.5, β 97.2, γ 90.0
Er 0.924 0.430 0.848
Bi 0.282 0.955 0.563
Bi 0.836 0.499 0.672
Bi 0.924 0.086 0.848
Er 0.813 0.181 0.626
Sb 0.007 0.264 0.013
Bi 0.392 0.654 0.784
Er 0.290 0.658 0.581
Sb 0.383 0.239 0.765
Bi 0.271 0.341 0.541
Bi 0.840 0.870 0.680
Bi 0.983 0.739 0.965
Er 0.182 0.816 0.365
Bi 0.505 0.052 0.009
Bi 0.068 0.905 0.137
Er 0.703 0.339 0.405
Er 0.065 0.548 0.131
Bi 0.723 0.654 0.446
Bi 0.154 0.123 0.309
Bi 0.610 0.746 0.220
Bi 0.601 0.336 0.201
Bi 0.494 0.518 0.989
Bi 0.156 0.495 0.311
Bi 0.713 0.043 0.427
Energy 21.56 meV per atom.

O16: a 4.250, b 10.398, c 16.961, α 83.4, β 82.8, γ 90.0
Er 0.067 0.567 0.859
Bi 0.712 0.044 0.568
Bi 0.155 0.499 0.682
Bi 0.066 0.915 0.860
Er 0.183 0.815 0.626
Bi 0.982 0.743 0.029
Bi 0.600 0.345 0.793
Er 0.702 0.342 0.588
Bi 0.610 0.758 0.772
Sb 0.722 0.651 0.549
Bi 0.154 0.125 0.685
Bi 0.010 0.251 0.973
Er 0.811 0.177 0.370
Sb 0.503 0.037 0.987
Bi 0.926 0.080 0.144
Er 0.287 0.654 0.418
Er 0.926 0.436 0.142
Bi 0.270 0.340 0.453
Bi 0.839 0.865 0.316
Bi 0.383 0.239 0.227
Bi 0.391 0.654 0.211
Bi 0.496 0.520 0.001
Bi 0.836 0.496 0.322
Bi 0.280 0.953 0.432
Energy 22.87 meV per atom.

O17: a 4.234, b 10.426, c 16.950, α 96.8, β 97.2, γ 90.0
Er 0.931 0.425 0.863
Bi 0.288 0.955 0.577
Bi 0.843 0.496 0.685
Bi 0.933 0.082 0.866
Er 0.821 0.180 0.641
Bi 0.017 0.255 0.033
Bi 0.399 0.652 0.797
Er 0.297 0.658 0.595
Sb 0.390 0.237 0.780
Bi 0.277 0.342 0.554
Bi 0.847 0.868 0.694
Bi 0.989 0.747 0.979
Er 0.190 0.822 0.379
Bi 0.508 0.019 0.016
Sb 0.072 0.902 0.144
Er 0.708 0.341 0.417
Er 0.072 0.566 0.145
Bi 0.730 0.656 0.459
Bi 0.160 0.124 0.321
Bi 0.617 0.759 0.234
Bi 0.607 0.346 0.214
Bi 0.502 0.510 0.004
Bi 0.162 0.503 0.324
Bi 0.720 0.048 0.441
Energy 29.01 meV per atom.

## Every temperature

Canonical Monte Carlo (mchammer), cooling 16 boxes of 12×4×2 cells with 1728 shared sites, for about 244 kept sweeps at each temperature. Energies are from the lowest ordering in DFT, and ± is the standard error over the boxes. Vibrations are left out. The random limit has 23.82 meV per atom (± 0.56 over refits, in its height over the lowest ordering's fitted energy), and an entropy of 0.2616 k per atom, from which the rest is integrated. Its error grows on cooling, and can take it below zero
| T (K) | Energy (meV/atom) | Heat capacity (k per shared site) | Entropy (k/atom) | Free energy (meV/atom) |
| --- | --- | --- | --- | --- |
| 40000 | 23.10 ± 0.04 | 0.000 ± 0.000 | 0.2615 | −878.34 |
| 16000 | 21.98 ± 0.04 | 0.002 ± 0.000 | 0.2610 | −337.81 |
| 9000 | 20.66 ± 0.03 | 0.005 ± 0.000 | 0.2596 | −180.69 |
| 6000 | 19.14 ± 0.02 | 0.011 ± 0.000 | 0.2572 | −113.83 |
| 4000 | 17.14 ± 0.03 | 0.022 ± 0.001 | 0.2523 | −69.84 |
| 3000 | 15.37 ± 0.03 | 0.035 ± 0.001 | 0.2463 | −48.32 |
| 2400 | 13.70 ± 0.02 | 0.046 ± 0.002 | 0.2391 | −35.75 |
| 2000 | 12.32 ± 0.02 | 0.059 ± 0.002 | 0.2317 | −27.62 |
| 1700 | 11.02 ± 0.01 | 0.067 ± 0.003 | 0.2236 | −21.73 |
| 1450 | 9.84 ± 0.02 | 0.076 ± 0.003 | 0.2148 | −17.00 |
| 1200 | 8.47 ± 0.01 | 0.088 ± 0.003 | 0.2027 | −12.49 |
| 1050 | 7.56 ± 0.01 | 0.101 ± 0.002 | 0.1932 | −9.92 |
| 900 | 6.55 ± 0.01 | 0.106 ± 0.003 | 0.1811 | −7.50 |
| 780 | 5.69 ± 0.01 | 0.118 ± 0.005 | 0.1693 | −5.68 |
| 680 | 4.88 ± 0.01 | 0.127 ± 0.003 | 0.1563 | −4.28 |
| 600 | 4.21 ± 0.01 | 0.145 ± 0.004 | 0.1440 | −3.24 |
| 520 | 3.47 ± 0.01 | 0.150 ± 0.003 | 0.1287 | −2.29 |
| 497 | 3.24 ± 0.01 | 0.155 ± 0.004 | 0.1235 | −2.04 |
| 477 | 3.03 ± 0.00 | 0.156 ± 0.003 | 0.1183 | −1.84 |
| 450 | 2.76 ± 0.01 | 0.163 ± 0.002 | 0.1116 | −1.57 |
| 439 | 2.64 ± 0.00 | 0.159 ± 0.003 | 0.1086 | −1.46 |
| 420 | 2.43 ± 0.00 | 0.167 ± 0.003 | 0.1029 | −1.29 |
| 401 | 2.23 ± 0.00 | 0.168 ± 0.002 | 0.0971 | −1.13 |
| 390 | 2.11 ± 0.00 | 0.170 ± 0.003 | 0.0937 | −1.04 |
| 382 | 2.02 ± 0.00 | 0.165 ± 0.003 | 0.0910 | −0.97 |
| 363 | 1.82 ± 0.00 | 0.173 ± 0.004 | 0.0847 | −0.83 |
| 340 | 1.56 ± 0.00 | 0.170 ± 0.002 | 0.0760 | −0.67 |
| 325 | 1.40 ± 0.00 | 0.166 ± 0.003 | 0.0705 | −0.58 |
| 300 | 1.14 ± 0.00 | 0.152 ± 0.003 | 0.0608 | −0.43 |
| 260 | 0.75 ± 0.00 | 0.134 ± 0.006 | 0.0447 | −0.25 |
| 225 | 0.44 ± 0.01 | 0.099 ± 0.008 | 0.0298 | −0.14 |
| 195 | 0.25 ± 0.01 | 0.081 ± 0.006 | 0.0189 | −0.07 |
| 170 | 0.14 ± 0.01 | 0.063 ± 0.008 | 0.0124 | −0.04 |
| 145 | 0.07 ± 0.01 | 0.025 ± 0.005 | 0.0065 | −0.02 |
| 125 | 0.01 ± 0.00 | 0.011 ± 0.004 | 0.0019 | −0.01 |
| 105 | 0.00 ± 0.00 | 0.000 ± 0.000 | 0.0011 | −0.01 |
| 90 | 0.00 ± 0.00 | 0.001 ± 0.001 | 0.0007 | 0.00 |
| 75 | 0.00 ± 0.00 | 0.000 ± 0.000 | 0.0006 | 0.00 |
| 62 | 0.00 ± 0.00 | 0.000 ± 0.000 | 0.0006 | 0.00 |
| 50 | 0.00 ± 0.00 | 0.000 ± 0.000 | 0.0006 | 0.00 |
| 40 | 0.00 ± 0.00 | 0.000 ± 0.000 | 0.0006 | 0.00 |

Order of Sb/Bi in those boxes. α is the Warren–Cowley parameter of a shell, with its number of neighbours: negative where unlike neighbours are commoner than by chance. The strongest wave's share of the occupations' variance, and the correlation beyond a quarter of the box along each axis (a root mean square), are near 0 without long-range order. Both leave out the order that comes from each element's preference for kinds of site, which the next table has, so they are also 0 in a crystal that is fully ordered in that way
| T (K) | α at 3.28 Å (3.78) | α at 3.56 Å (0.444) | α at 3.69 Å (0.444) | α at 4.15 Å (5.33) | α at 4.50 Å (0.667) | Strongest wave | Far along a | Far along b | Far along c |
| --- | --- | --- | --- | --- | --- | --- | --- | --- | --- |
| 40000 | 0.013 | 0.018 | 0.014 | −0.018 | 0.006 | 0.033 | 0.03 | 0.03 | 0.03 |
| 16000 | 0.032 | 0.077 | 0.062 | −0.042 | 0.011 | 0.033 | 0.02 | 0.03 | 0.03 |
| 9000 | 0.058 | 0.123 | 0.085 | −0.074 | 0.021 | 0.033 | 0.03 | 0.03 | 0.03 |
| 6000 | 0.084 | 0.203 | 0.152 | −0.106 | 0.044 | 0.033 | 0.03 | 0.03 | 0.03 |
| 4000 | 0.118 | 0.303 | 0.238 | −0.145 | 0.084 | 0.033 | 0.03 | 0.03 | 0.03 |
| 3000 | 0.150 | 0.389 | 0.322 | −0.180 | 0.104 | 0.034 | 0.03 | 0.03 | 0.03 |
| 2400 | 0.179 | 0.494 | 0.420 | −0.212 | 0.127 | 0.034 | 0.03 | 0.03 | 0.03 |
| 2000 | 0.201 | 0.583 | 0.515 | −0.238 | 0.157 | 0.034 | 0.03 | 0.03 | 0.03 |
| 1700 | 0.224 | 0.666 | 0.605 | −0.259 | 0.185 | 0.034 | 0.03 | 0.03 | 0.03 |
| 1450 | 0.243 | 0.743 | 0.679 | −0.278 | 0.219 | 0.033 | 0.03 | 0.03 | 0.03 |
| 1200 | 0.270 | 0.833 | 0.786 | −0.296 | 0.247 | 0.033 | 0.03 | 0.03 | 0.03 |
| 1050 | 0.284 | 0.885 | 0.849 | −0.309 | 0.286 | 0.032 | 0.03 | 0.03 | 0.03 |
| 900 | 0.302 | 0.926 | 0.901 | −0.317 | 0.333 | 0.031 | 0.03 | 0.03 | 0.03 |
| 780 | 0.316 | 0.957 | 0.942 | −0.324 | 0.369 | 0.030 | 0.03 | 0.03 | 0.03 |
| 680 | 0.330 | 0.978 | 0.969 | −0.329 | 0.410 | 0.028 | 0.03 | 0.03 | 0.03 |
| 600 | 0.341 | 0.987 | 0.983 | −0.328 | 0.467 | 0.026 | 0.02 | 0.02 | 0.02 |
| 520 | 0.353 | 0.995 | 0.994 | −0.328 | 0.518 | 0.023 | 0.02 | 0.02 | 0.02 |
| 497 | 0.355 | 0.996 | 0.995 | −0.324 | 0.549 | 0.022 | 0.02 | 0.02 | 0.02 |
| 477 | 0.359 | 0.997 | 0.996 | −0.325 | 0.566 | 0.021 | 0.02 | 0.02 | 0.02 |
| 450 | 0.362 | 0.998 | 0.997 | −0.321 | 0.595 | 0.020 | 0.02 | 0.02 | 0.02 |
| 439 | 0.364 | 0.998 | 0.998 | −0.321 | 0.607 | 0.019 | 0.02 | 0.02 | 0.02 |
| 420 | 0.367 | 0.999 | 0.999 | −0.319 | 0.632 | 0.018 | 0.02 | 0.02 | 0.02 |
| 401 | 0.370 | 0.999 | 0.999 | −0.317 | 0.655 | 0.017 | 0.02 | 0.02 | 0.02 |
| 390 | 0.371 | 0.999 | 0.999 | −0.315 | 0.669 | 0.016 | 0.02 | 0.02 | 0.02 |
| 382 | 0.373 | 1.000 | 0.999 | −0.313 | 0.682 | 0.015 | 0.01 | 0.02 | 0.02 |
| 363 | 0.376 | 1.000 | 1.000 | −0.311 | 0.706 | 0.014 | 0.01 | 0.01 | 0.01 |
| 340 | 0.380 | 1.000 | 1.000 | −0.307 | 0.741 | 0.012 | 0.01 | 0.01 | 0.01 |
| 325 | 0.382 | 1.000 | 1.000 | −0.304 | 0.762 | 0.011 | 0.01 | 0.01 | 0.01 |
| 300 | 0.387 | 1.000 | 1.000 | −0.300 | 0.799 | 0.009 | 0.01 | 0.01 | 0.01 |
| 260 | 0.392 | 1.000 | 1.000 | −0.290 | 0.860 | 0.006 | 0.01 | 0.01 | 0.01 |
| 225 | 0.398 | 1.000 | 1.000 | −0.282 | 0.913 | 0.004 | 0.00 | 0.00 | 0.00 |
| 195 | 0.401 | 1.000 | 1.000 | −0.276 | 0.949 | 0.002 | 0.00 | 0.00 | 0.00 |
| 170 | 0.402 | 1.000 | 1.000 | −0.272 | 0.970 | 0.001 | 0.00 | 0.00 | 0.00 |
| 145 | 0.404 | 1.000 | 1.000 | −0.269 | 0.986 | 0.000 | 0.00 | 0.00 | 0.00 |
| 125 | 0.404 | 1.000 | 1.000 | −0.266 | 0.997 | 0.000 | 0.00 | 0.00 | 0.00 |
| 105 | 0.404 | 1.000 | 1.000 | −0.266 | 0.999 | 0.000 | 0.00 | 0.00 | 0.00 |
| 90 | 0.404 | 1.000 | 1.000 | −0.266 | 1.000 | 0.000 | 0.00 | 0.00 | 0.00 |
| 75 | 0.404 | 1.000 | 1.000 | −0.266 | 1.000 | 0.000 | 0.00 | 0.00 | 0.00 |
| 62 | 0.404 | 1.000 | 1.000 | −0.266 | 1.000 | 0.000 | 0.00 | 0.00 | 0.00 |
| 50 | 0.404 | 1.000 | 1.000 | −0.266 | 1.000 | 0.000 | 0.00 | 0.00 | 0.00 |
| 40 | 0.404 | 1.000 | 1.000 | −0.266 | 1.000 | 0.000 | 0.00 | 0.00 | 0.00 |

The three sizes side by side, as 6×2×1 / 6×4×2 / 12×4×2 cells, with about 2667 / 731 / 244 kept sweeps at each temperature. A larger box whose energy stays above a smaller one's may have fallen out of equilibrium, and its entropy is then too high
| T (K) | Energy (meV/atom) | Heat capacity (k per shared site) | Strongest wave of Sb/Bi |
| --- | --- | --- | --- |
| 40000 | 23.12 / 23.11 / 23.10 | 0.00 / 0.00 / 0.00 | 0.21 / 0.06 / 0.03 |
| 16000 | 22.06 / 22.02 / 21.98 | 0.00 / 0.00 / 0.00 | 0.21 / 0.06 / 0.03 |
| 9000 | 20.67 / 20.71 / 20.66 | 0.01 / 0.01 / 0.00 | 0.21 / 0.06 / 0.03 |
| 6000 | 19.12 / 19.20 / 19.14 | 0.01 / 0.01 / 0.01 | 0.21 / 0.06 / 0.03 |
| 4000 | 17.11 / 17.12 / 17.14 | 0.02 / 0.02 / 0.02 | 0.21 / 0.06 / 0.03 |
| 3000 | 15.28 / 15.34 / 15.37 | 0.04 / 0.04 / 0.03 | 0.21 / 0.06 / 0.03 |
| 2400 | 13.66 / 13.72 / 13.70 | 0.05 / 0.04 / 0.05 | 0.21 / 0.06 / 0.03 |
| 2000 | 12.30 / 12.33 / 12.32 | 0.06 / 0.06 / 0.06 | 0.20 / 0.06 / 0.03 |
| 1700 | 11.00 / 11.04 / 11.02 | 0.07 / 0.07 / 0.07 | 0.20 / 0.06 / 0.03 |
| 1450 | 9.79 / 9.79 / 9.84 | 0.08 / 0.08 / 0.08 | 0.20 / 0.06 / 0.03 |
| 1200 | 8.41 / 8.46 / 8.47 | 0.09 / 0.09 / 0.09 | 0.19 / 0.06 / 0.03 |
| 1050 | 7.49 / 7.54 / 7.56 | 0.10 / 0.10 / 0.10 | 0.18 / 0.06 / 0.03 |
| 900 | 6.49 / 6.55 / 6.55 | 0.11 / 0.11 / 0.11 | 0.18 / 0.06 / 0.03 |
| 780 | 5.63 / 5.67 / 5.69 | 0.12 / 0.12 / 0.12 | 0.16 / 0.05 / 0.03 |
| 680 | 4.83 / 4.92 / 4.88 | 0.13 / 0.13 / 0.13 | 0.15 / 0.05 / 0.03 |
| 600 | 4.15 / 4.21 / 4.21 | 0.14 / 0.14 / 0.14 | 0.14 / 0.05 / 0.03 |
| 520 | 3.38 / 3.46 / 3.47 | 0.15 / 0.15 / 0.15 | 0.12 / 0.04 / 0.02 |
| 497 | 3.19 / 3.23 / 3.24 | 0.16 / 0.16 / 0.15 | 0.12 / 0.04 / 0.02 |
| 477 | 2.94 / 3.02 / 3.03 | 0.16 / 0.16 / 0.16 | 0.11 / 0.04 / 0.02 |
| 450 | 2.67 / 2.76 / 2.76 | 0.16 / 0.16 / 0.16 | 0.10 / 0.04 / 0.02 |
| 439 | 2.57 / 2.62 / 2.64 | 0.16 / 0.16 / 0.16 | 0.10 / 0.03 / 0.02 |
| 420 | 2.34 / 2.43 / 2.43 | 0.17 / 0.17 / 0.17 | 0.09 / 0.03 / 0.02 |
| 401 | 2.14 / 2.22 / 2.23 | 0.17 / 0.17 / 0.17 | 0.09 / 0.03 / 0.02 |
| 390 | 2.01 / 2.10 / 2.11 | 0.17 / 0.17 / 0.17 | 0.08 / 0.03 / 0.02 |
| 382 | 1.92 / 2.01 / 2.02 | 0.16 / 0.17 / 0.16 | 0.08 / 0.03 / 0.02 |
| 363 | 1.72 / 1.80 / 1.82 | 0.17 / 0.17 / 0.17 | 0.07 / 0.02 / 0.01 |
| 340 | 1.49 / 1.55 / 1.56 | 0.17 / 0.17 / 0.17 | 0.06 / 0.02 / 0.01 |
| 325 | 1.28 / 1.40 / 1.40 | 0.16 / 0.17 / 0.17 | 0.05 / 0.02 / 0.01 |
| 300 | 1.06 / 1.12 / 1.14 | 0.16 / 0.16 / 0.15 | 0.04 / 0.02 / 0.01 |
| 260 | 0.63 / 0.73 / 0.75 | 0.15 / 0.14 / 0.13 | 0.02 / 0.01 / 0.01 |
| 225 | 0.35 / 0.43 / 0.44 | 0.12 / 0.11 / 0.10 | 0.01 / 0.01 / 0.00 |
| 195 | 0.14 / 0.22 / 0.25 | 0.08 / 0.08 / 0.08 | 0.00 / 0.00 / 0.00 |
| 170 | 0.06 / 0.12 / 0.14 | 0.04 / 0.07 / 0.06 | 0.00 / 0.00 / 0.00 |
| 145 | 0.00 / 0.03 / 0.07 | 0.01 / 0.03 / 0.03 | 0.00 / 0.00 / 0.00 |
| 125 | 0.00 / 0.01 / 0.01 | 0.00 / 0.01 / 0.01 | 0.00 / 0.00 / 0.00 |
| 105 | 0.00 / 0.00 / 0.00 | 0.00 / 0.00 / 0.00 | 0.00 / 0.00 / 0.00 |
| 90 | 0.00 / 0.00 / 0.00 | 0.00 / 0.00 / 0.00 | 0.00 / 0.00 / 0.00 |
| 75 | 0.00 / 0.00 / 0.00 | 0.00 / 0.00 / 0.00 | 0.00 / 0.00 / 0.00 |
| 62 | 0.00 / 0.00 / 0.00 | 0.00 / 0.00 / 0.00 | 0.00 / 0.00 / 0.00 |
| 50 | 0.00 / 0.00 / 0.00 | 0.00 / 0.00 / 0.00 | 0.00 / 0.00 / 0.00 |
| 40 | 0.00 / 0.00 / 0.00 | 0.00 / 0.00 / 0.00 | 0.00 / 0.00 / 0.00 |
